# Phonons of Pb3Br2O2 in DFT: K16CaPb11Br32O4

Calculated with VASP (r²SCAN+rVV10) and phonopy.

## The displacements

| Run | Atom | Displacement (Å) | Energy above the undisplaced cell (meV) | Restoring force over displacement (eV/Å²) | Electronic steps |
| --- | --- | --- | --- | --- | --- |
| 1 | O 1 | 0.0000 −0.0103 −0.0172 | 1.25 | 8.266 | 12 |
| 2 | O 1 | 0.0000 −0.0103 0.0172 | 1.48 | 7.828 | 12 |
| 3 | O 1 | −0.0200 0.0000 0.0000 | 2.08 | 6.773 | 12 |
| 4 | Br 17 | 0.0000 −0.0103 −0.0172 | −0.00 | 2.315 | 12 |
| 5 | Br 17 | −0.0200 0.0000 0.0000 | 0.79 | 1.311 | 12 |
| 6 | Br 25 | 0.0000 −0.0103 −0.0172 | 2.18 | 1.874 | 12 |
| 7 | Br 25 | −0.0200 0.0000 0.0000 | 1.39 | 2.935 | 12 |
| 8 | Pb 33 | 0.0000 −0.0103 −0.0172 | 1.82 | 8.508 | 12 |
| 9 | Pb 33 | −0.0200 0.0000 0.0000 | 1.24 | 7.412 | 12 |
| 10 | Pb 41 | 0.0000 −0.0103 −0.0172 | 1.92 | 4.164 | 12 |
| 11 | Pb 41 | −0.0200 0.0000 0.0000 | 2.93 | 11.663 | 12 |
| 12 | Pb 49 | 0.0000 −0.0103 −0.0172 | 2.20 | 8.569 | 10 |
| 13 | Pb 49 | −0.0200 0.0000 0.0000 | 0.33 | 3.401 | 12 |
| 14 | O 1 | 0.0000 0.0103 0.0172 | 2.75 | 7.734 | 12 |
| 15 | O 1 | 0.0000 0.0103 −0.0172 | 2.38 | 7.449 | 12 |
| 16 | O 1 | 0.0200 0.0000 0.0000 | 1.40 | 6.636 | 12 |
| 17 | Br 17 | 0.0000 0.0103 0.0172 | 1.76 | 2.450 | 12 |
| 18 | Br 17 | 0.0200 0.0000 0.0000 | 0.07 | 1.233 | 12 |
| 19 | Br 25 | 0.0000 0.0103 0.0172 | −0.62 | 1.936 | 12 |
| 20 | Br 25 | 0.0200 0.0000 0.0000 | 0.16 | 2.946 | 12 |
| 21 | Pb 33 | 0.0000 0.0103 0.0172 | 2.29 | 8.094 | 10 |
| 22 | Pb 33 | 0.0200 0.0000 0.0000 | 2.01 | 7.060 | 12 |
| 23 | Pb 41 | 0.0000 0.0103 0.0172 | 0.55 | 4.136 | 12 |
| 24 | Pb 41 | 0.0200 0.0000 0.0000 | 2.22 | 12.329 | 12 |
| 25 | Pb 49 | 0.0000 0.0103 0.0172 | 1.95 | 8.119 | 12 |
| 26 | Pb 49 | 0.0200 0.0000 0.0000 | 1.41 | 3.402 | 10 |

## The run that the report quotes

```
DAV:   6    -0.170438877195E+04    0.53772E-03   -0.61587E-03  1152   0.363E-01    0.126E-01
DAV:   7    -0.170438872330E+04    0.48651E-04   -0.39218E-03  1224   0.170E-01    0.495E-02
DAV:   8    -0.170438870559E+04    0.17707E-04   -0.42252E-04  1088   0.105E-01    0.255E-02
DAV:   9    -0.170438871050E+04   -0.49062E-05   -0.21087E-04   960   0.443E-02    0.141E-02
DAV:  10    -0.170438870948E+04    0.10213E-05   -0.27634E-05   872   0.256E-02    0.718E-03
DAV:  11    -0.170438871473E+04   -0.52560E-05   -0.17851E-05   824   0.172E-02    0.587E-03
DAV:  12    -0.170438871467E+04    0.59328E-07   -0.18497E-06   464   0.122E-02
   1 F= -.17043887E+04 E0= -.17043887E+04  d E =-.181864E-24
```

```
  FREE ENERGIE OF THE ION-ELECTRON SYSTEM (eV)
  ---------------------------------------------------
  free  energy   TOTEN  =     -1704.38871467 eV

  energy  without entropy=    -1704.38871467  energy(sigma->0) =    -1704.38871467
 POSITION                                       TOTAL-FORCE (eV/Angst)
 -----------------------------------------------------------------------------------
     -0.96270     -8.85481      3.83226         0.104507     -0.112754     -0.000403
     -0.96270     -2.96726      3.83226         0.019145     -0.067713     -0.009430
    -11.28163     -5.91103      5.98825        -0.019411     -0.063623      0.003330
    -11.28163     -5.91103     -3.83226        -0.018757     -0.060010      0.008695
     -5.15947     -2.92029     -1.07800        -0.016111      0.059836     -0.008169
     -5.15947     -8.80784     -1.07800        -0.016373      0.057400     -0.011895
     -7.08486     -5.86406     -8.74251         0.014617      0.060420      0.008752
     -7.08486     -5.86406      1.07800         0.012374      0.062492      0.009349
    -11.28163     -2.92029     -3.83226        -0.019411      0.063623      0.003330
    -11.28163     -8.80784     -3.83226        -0.018757      0.060010      0.008695
     -0.96270     -5.86406     -5.98825         0.019145      0.067713     -0.009430
     -0.96270     -5.86406      3.83226         0.104507      0.112754     -0.000403
     -7.08486     -8.85481      1.07800         0.012374     -0.062492      0.009349
     -7.08486     -2.96726      1.07800         0.014617     -0.060420      0.008752
     -5.15947     -5.91103      8.74251        -0.016111     -0.059836     -0.008169
     -5.15947     -5.91103     -1.07800        -0.016373     -0.057400     -0.011895
     -1.60155     -7.35943      0.74578         0.031984      0.000000     -0.065544
     -1.60155     -1.47189      0.74578         0.021382      0.000000     -0.049227
    -10.64278     -4.41566     -0.74578        -0.019625      0.000166      0.050948
    -10.64278    -10.30321     -0.74578        -0.019625     -0.000166      0.050948
     -4.52062     -4.41566     -4.16447        -0.017204     -0.002707     -0.047841
     -4.52062     -4.41566      5.65603        -0.017204      0.002707     -0.047841
     -7.72371     -7.35943      4.16447         0.013276      0.000000      0.050788
     -7.72371     -7.35943     -5.65603         0.016400      0.000000      0.050803
     -8.43921     -1.47189     -1.92472         0.028634      0.000000      0.081613
     -8.43921     -7.35943     -1.92472         0.029103     -0.000000      0.081486
     -3.80512    -10.30321      1.92472        -0.028970     -0.004327     -0.085116
     -3.80512     -4.41566      1.92472        -0.028970      0.004327     -0.085116
     -9.92728     -4.41566     -6.83497        -0.034161      0.001070      0.082276
     -9.92728     -4.41566      2.98553        -0.034161     -0.001070      0.082276
     -2.31704     -7.35943      6.83497         0.038693      0.000000     -0.072210
     -2.31704     -7.35943     -2.98553         0.034153     -0.000000     -0.081735
     -5.16763     -7.35943      0.78073        -0.010367      0.000000     -0.002224
     -5.16763     -1.47189      0.78073        -0.016861      0.000000     -0.013533
     -7.07669     -4.41566     -0.78073         0.021610     -0.000831      0.014171
     -7.07669    -10.30321     -0.78073         0.021610      0.000831      0.014171
     -0.95453     -4.41566     -4.12952         0.019027     -0.012763     -0.003006
     -0.95453     -4.41566      5.69098         0.019027      0.012763     -0.003006
    -11.28980     -7.35944      4.12952         0.026752      0.000000      0.026050
    -11.28980     -7.35943     -5.69098        -0.016929      0.000000      0.014443
     -2.59512     -7.35943      3.62319        -0.227543      0.000000      0.022575
     -2.61512     -7.35943     -6.19732         0.011097      0.000000      0.037784
     -9.62921     -4.41566     -3.62319        -0.014803     -0.001139     -0.038583
     -9.62921     -4.41566      6.19732        -0.014803      0.001139     -0.038583
     -3.50704     -4.41566     -1.28707        -0.022904      0.000486      0.039849
     -3.50704    -10.30321     -1.28707        -0.022904     -0.000486      0.039849
     -8.73728     -7.35943      1.28707         0.023033      0.000000     -0.039724
     -8.73728     -1.47189      1.28707         0.020923      0.000000     -0.039723
    -11.53729     -1.47189     -2.08204        -0.027909      0.000000      0.010507
    -11.53729     -7.35943     -2.08204        -0.025985      0.000000      0.007886
     -0.70704    -10.30321      2.08204         0.026582     -0.016399     -0.019438
     -0.70704     -4.41566      2.08204         0.026582      0.016399     -0.019438
     -6.82920     -4.41566     -6.99229         0.031653      0.002230      0.006690
     -6.82920     -4.41566      2.82822         0.031653     -0.002230      0.006690
     -5.41513     -7.35943      6.99229        -0.024914      0.000000     -0.012973
     -5.41513     -7.35943     -2.82822        -0.027316      0.000000     -0.007400
 -----------------------------------------------------------------------------------
    total drift:                                0.000095     -0.000000     -0.000611
```

## Frequencies at the wave vectors that the supercell holds, in THz

(0.500, 0.500, 0.000): 1.02 1.02 1.13 1.13 1.16 1.16 1.19 1.19 1.28 1.28 1.37 1.37 1.58 1.58 1.61 1.61 1.64 1.64 1.74 1.74 1.82 1.82 1.96 1.96 1.99 1.99 2.05 2.05 2.26 2.26 2.28 2.28 2.32 2.32 2.41 2.41 2.50 2.50 2.54 2.54 2.57 2.57 2.66 2.66 2.68 2.68 3.14 3.14 3.21 3.21 3.47 3.47 3.70 3.70 3.76 3.76 3.96 3.96 4.00 4.00 8.72 8.72 8.73 8.73 8.81 8.81 8.84 8.84 10.00 10.00 10.00 10.00 11.79 11.79 11.94 11.94 12.89 12.89 13.16 13.16 13.29 13.29 13.41 13.41
